# Phonons of Ta2O5 in DFT: TaVAu2O6

Calculated with VASP (r²SCAN+rVV10) and phonopy.

## The displacements

| Run | Atom | Displacement (Å) | Energy above the undisplaced cell (meV) | Restoring force over displacement (eV/Å²) | Electronic steps |
| --- | --- | --- | --- | --- | --- |
| 1 | Ta 1 | 0.0098 0.0141 0.0103 | 6.25 | 28.672 | 10 |
| 2 | Ta 1 | −0.0098 0.0141 −0.0103 | 7.18 | 35.335 | 10 |
| 3 | Ta 1 | −0.0048 0.0000 0.0194 | 7.41 | 35.062 | 10 |
| 4 | O 25 | 0.0098 0.0141 0.0103 | 3.55 | 15.227 | 10 |
| 5 | O 25 | −0.0098 0.0141 −0.0103 | 2.68 | 13.247 | 10 |
| 6 | O 25 | −0.0048 0.0000 0.0194 | 2.83 | 12.436 | 10 |
| 7 | O 49 | 0.0098 0.0141 0.0103 | 3.23 | 14.882 | 10 |
| 8 | O 49 | −0.0048 0.0000 0.0194 | 1.42 | 6.179 | 10 |
| 9 | O 61 | 0.0098 0.0141 0.0103 | 5.64 | 25.050 | 10 |
| 10 | O 61 | −0.0098 0.0141 −0.0103 | 1.76 | 7.887 | 10 |
| 11 | O 61 | −0.0048 0.0000 0.0194 | 5.54 | 24.882 | 10 |
| 12 | Ta 1 | −0.0098 −0.0141 −0.0103 | 5.65 | 29.011 | 10 |
| 13 | Ta 1 | 0.0098 −0.0141 0.0103 | 7.10 | 34.260 | 10 |
| 14 | Ta 1 | 0.0048 0.0000 −0.0194 | 7.27 | 36.531 | 10 |
| 15 | O 25 | −0.0098 −0.0141 −0.0103 | 2.98 | 15.593 | 10 |
| 16 | O 25 | 0.0098 −0.0141 0.0103 | 3.05 | 13.596 | 10 |
| 17 | O 25 | 0.0048 0.0000 −0.0194 | 2.44 | 12.119 | 10 |
| 18 | O 49 | −0.0098 −0.0141 −0.0103 | 3.23 | 15.605 | 10 |
| 19 | O 61 | −0.0098 −0.0141 −0.0103 | 4.96 | 26.148 | 10 |
| 20 | O 61 | 0.0098 −0.0141 0.0103 | 1.76 | 7.869 | 10 |
| 21 | O 61 | 0.0048 0.0000 −0.0194 | 5.03 | 26.191 | 10 |
| 22 | O 49 | 0.0048 0.0000 −0.0194 | 1.42 | 6.179 | 10 |

## The run that the report quotes

```
DAV:   4    -0.182634768832E+04   -0.45752E-03   -0.13723E-02  1320   0.534E-01    0.186E+00
DAV:   5    -0.182634796114E+04   -0.27283E-03   -0.79098E-03  1208   0.254E-01    0.149E+00
DAV:   6    -0.182634742395E+04    0.53720E-03   -0.26968E-03  1432   0.244E-01    0.224E-01
DAV:   7    -0.182634741512E+04    0.88250E-05   -0.27687E-04  1208   0.627E-02    0.711E-02
DAV:   8    -0.182634740280E+04    0.12321E-04   -0.42784E-05  1120   0.185E-02    0.449E-02
DAV:   9    -0.182634739793E+04    0.48644E-05   -0.28736E-06   616   0.120E-02    0.486E-03
DAV:  10    -0.182634739703E+04    0.90092E-06   -0.24979E-06   576   0.361E-03
   1 F= -.18263474E+04 E0= -.18263474E+04  d E =-.784231E-12
```

```
  FREE ENERGIE OF THE ION-ELECTRON SYSTEM (eV)
  ---------------------------------------------------
  free  energy   TOTEN  =     -1826.34739703 eV

  energy  without entropy=    -1826.34739703  energy(sigma->0) =    -1826.34739703
 POSITION                                       TOTAL-FORCE (eV/Angst)
 -----------------------------------------------------------------------------------
     -4.45315      9.33765      7.35390        -0.027908     -0.009439     -0.067949
      0.61373      6.91536     12.66431        -0.008572     -0.004823     -0.012589
     -4.45315      4.49308      7.35390        -0.004646      0.003523     -0.017617
     -3.12184      9.33765      2.00628        -0.015873     -0.009664     -0.000273
      1.94504      6.91536      7.31669        -0.019184     -0.012922     -0.009477
     -3.12184      4.49308      2.00628        -0.015615     -0.005716     -0.010690
     -5.27331      6.91536      6.05237         0.030899     -0.032858     -0.036334
     -0.20643      4.49308     11.36278         0.006789     -0.031467     -0.010883
     -0.20643      9.33765     11.36278         0.013062     -0.005802      0.013711
     -3.94200      6.91536      0.70474         0.007758     -0.001548      0.030044
      1.12488      4.49308      6.01516         0.010643      0.005519      0.032857
      1.12488      9.33765      6.01516         0.007124     -0.002693      0.007802
     -3.27635      7.61834     -1.96907         0.016617     -0.017066      0.005931
      1.79053      5.19606      3.34134         0.031145      0.033159      0.005154
      1.79053     10.04062      3.34134         0.016079      0.005529      0.011824
     -4.60766      7.61834      3.37856         0.003003      0.006517      0.031510
      0.45922      5.19606      8.68897        -0.014333     -0.025604      0.024658
      0.45922     10.04062      8.68897         0.006997      0.005090      0.012614
     -2.45619     10.04062     -0.66753         0.003871      0.011109      0.004229
      2.61069      7.61834      4.64288        -0.012114      0.004519     -0.018292
     -2.45619      5.19606     -0.66753         0.003192     -0.012684     -0.008265
     -3.78750     10.04062      4.68009        -0.044433      0.004939     -0.012014
      1.27938      7.61834      9.99050        -0.012159      0.005085     -0.008769
     -3.78750      5.19606      4.68009        -0.026232      0.023936     -0.003017
     -0.99848      4.37472      4.01072        -0.035206      0.003348      0.003897
     -0.99848      9.21929      4.01072        -0.013367     -0.003995      0.000721
     -0.99848     14.06386      4.01072        -0.031254     -0.010972      0.003345
     -2.32979      4.37472      9.35834         0.038772     -0.019041      0.008545
     -2.32979      9.21929      9.35834         0.021756      0.000556     -0.002945
     -2.32979     14.06386      9.35834         0.025734      0.012174      0.007871
     -0.33283      0.46985      1.33691         0.046647      0.039809     -0.031235
     -0.33283      5.31441      1.33691         0.005220      0.006180     -0.003388
     -0.33283     10.15898      1.33691         0.004757      0.002833      0.000196
     -1.66414      0.46985      6.68453        -0.004359      0.004416      0.005770
     -1.66414      5.31441      6.68453        -0.020409      0.005932      0.002681
     -1.66414     10.15898      6.68453        -0.008371      0.003037     -0.000849
     -3.43094      6.98801      8.19684         0.009355     -0.033417     -0.046947
     -3.43094     11.83258      8.19684         0.001317     -0.016051     -0.022513
     -3.43094      2.14345      8.19684         0.002778     -0.011430     -0.008935
     -2.09963      6.98801      2.84922        -0.006978     -0.003920     -0.004668
     -2.09963     11.83258      2.84922        -0.005583     -0.014213     -0.014118
     -2.09963      2.14345      2.84922        -0.010899     -0.007730     -0.014369
      0.10266      2.14345      5.17222        -0.007001     -0.033656      0.059829
      0.10266      6.98801      5.17222         0.000404     -0.014177      0.019708
      0.10266     11.83258      5.17222        -0.002995     -0.034857      0.040185
     -1.22865      2.14345     10.51984        -0.025108      0.129254     -0.310473
     -1.22865      6.98801     10.51984         0.003304     -0.017312      0.018425
     -1.22865     11.83258     10.51984         0.007768      0.004618      0.006803
      0.76832      2.70112      2.49841         0.050468     -0.033242     -0.004521
      0.76832      7.54569      2.49841         0.002119      0.015246      0.017521
      0.76832     12.39026      2.49841         0.005980     -0.011713     -0.003925
     -0.56299      2.70112      7.84603        -0.009771      0.033036      0.062722
     -0.56299      7.54569      7.84603         0.001854      0.010893      0.016370
     -0.56299     12.39026      7.84603        -0.002475      0.032730      0.039291
     -2.76528      7.54569      5.52303        -0.014055      0.012564     -0.012725
     -2.76528     12.39026      5.52303        -0.007576      0.005507     -0.012294
     -2.76528      2.70112      5.52303        -0.004949      0.009549     -0.009497
     -1.43397      7.54569      0.17540         0.003237      0.009094     -0.008985
     -1.43397     12.39026      0.17540         0.000676      0.019631     -0.024131
     -1.43397      2.70112      0.17540         0.005521      0.026651     -0.035018
     -6.28840      8.45766      6.76808        -0.166925     -0.112470      0.702639
     -1.22635      6.03537     12.09790        -0.021759     -0.007535      0.010790
     -1.22635     10.87994     12.09790        -0.025113     -0.006458      0.009971
     -4.96192      8.45766      1.43987         0.013992     -0.021125     -0.076619
      0.10496      6.03537      6.75028         0.009681     -0.006171     -0.025568
      0.10496     10.87994      6.75028         0.006685     -0.012098     -0.026355
     -3.43324      6.03537      6.61878         0.067282     -0.039518      0.043119
     -3.43324     10.87994      6.61878         0.027608      0.004968      0.033420
      1.63364      8.45766     11.92919         0.006993     -0.011675     -0.006900
     -2.10193      6.03537      1.27115         0.005272     -0.006714     -0.006183
     -2.10193     10.87994      1.27115         0.003997     -0.013272     -0.006500
      2.96495      8.45766      6.58157         0.048937     -0.028482      0.034528
     -1.43627      8.49833     -1.40266        -0.106040     -0.009236      0.006287
      3.63061      6.07605      3.90775        -0.032103     -0.005809      0.017510
     -1.43627      3.65376     -1.40266        -0.036812      0.013655      0.022558
     -2.76758      8.49833      3.94497         0.042346      0.001849     -0.017823
      2.29930      6.07605      9.25538         0.041564      0.029874      0.004224
     -2.76758      3.65376      3.94497         0.039065      0.001077     -0.004572
      0.77062      3.65376      4.07647         0.005806     -0.076860     -0.132277
      0.77062      8.49833      4.07647         0.000349      0.007671     -0.008506
     -4.29626      6.07605     -1.23394         0.042134      0.116131     -0.068619
     -0.56069      3.65376      9.42409         0.059404      0.166094     -0.119478
     -0.56069      8.49833      9.42409        -0.012110      0.017182     -0.011683
     -5.62757      6.07605      4.11368        -0.003676     -0.059049     -0.080470
 -----------------------------------------------------------------------------------
    total drift:                                0.000112      0.000146     -0.000194
```

## Frequencies at the wave vectors that the supercell holds, in THz

(0.333, 0.500, −0.167): 2.07 2.07 2.71 2.71 3.18 3.18 4.59 4.59 5.57 5.57 6.32 6.32 7.47 7.47 7.85 7.85 8.31 8.31 9.87 9.87 10.90 10.90 11.81 11.81 12.12 12.12 13.37 13.37 13.83 13.83 14.77 14.77 15.19 15.19 18.12 18.12 20.34 20.34 26.80 26.80 27.88 27.88

(0.333, 0.000, 0.333): 2.24 2.70 2.85 3.29 3.55 4.33 4.49 4.55 4.92 5.51 5.80 6.35 6.54 7.01 7.74 7.94 8.39 8.99 9.15 10.00 10.09 10.61 11.51 11.53 12.02 12.78 13.46 13.68 13.92 14.40 14.83 15.40 15.57 15.90 17.80 19.85 21.32 21.32 22.48 25.41 28.99 29.38

(0.000, 0.500, 0.500): 2.52 2.52 3.98 3.98 4.32 4.32 4.93 4.93 5.10 5.10 5.52 5.52 7.12 7.12 7.15 7.15 8.47 8.47 10.22 10.22 11.00 11.00 11.67 11.67 12.32 12.32 13.56 13.56 14.01 14.01 14.73 14.73 15.84 15.84 18.52 18.52 20.44 20.44 26.94 26.94 28.59 28.59

Further known sources of error: the phonons' missing dipole–dipole term.
